# Permittivity and Born charges: Yb4Pb3Se3N12, polymorph S26

The nominal charges in Yb4Pb3Se3N12 are Yb +3, Pb +4, Se +4 and N -3.

Settings, polymorph S26 of Yb4Pb3Se3N12
Our DFT code, 500 eV, 0 K, no spin–orbit coupling; structure and forces: r²SCAN+rVV10 with a Hubbard U of 4.36 eV on Yb; field response: HSE06
U of 4.36 eV on Yb: the same as in the magnetic calculations, where it is matched to HSE06
collinear spins, 0.0 μB in the cell: opposed moments (2 Yb up, 2 Yb down), reached from a start in another order; the lowest order of the magnetic calculations needs a larger cell
error bars cover: the field's k-mesh and the tests of the frequencies, but not the field's cutoff; never the functional's error or temperature
not calculated: relaxation of the cell's shape, conduction, anharmonicity

Permittivity, polymorph S26 of Yb4Pb3Se3N12
gap in this run: 0.69 eV
ε∞ principal values, at zero frequency and with local fields: 2.892  7.286  8.222
ε∞ mean: 6.13 ± 0.20, unsettled on its k-mesh
static: undefined; ε∞ plus the real modes alone, mean: 33.44
modes within their noise of zero: 9 cm⁻¹ (A)

Mean Born charges (e)
element  Z*     assumed for the formula
N        -1.04  -3
Se       -3.43  +4
Yb       +3.09  +3
Pb       +3.47  +4

Modes that add most to the mean static permittivity
cm⁻¹  symmetry  adds  kinetic energy; motion
51.7  A         7.06  Se 71%, Pb 23%
60.9  A         4.73  Se 62%, Pb 20%, N 16%
50.1  A         2.50  Pb 83%, Se 16%
all 62 real polar modes: 27.31
highest polar frequencies, which may be of different modes: 2413 cm⁻¹ transverse, 2413 longitudinal

Wall time and hardware
Our DFT code, HSE06 with spin, ε∞ and the Born charges: 22 atoms (P1 at rest), 5×4×1 k-points, 500 eV, 12.8 min on one NVIDIA H100 GPU
Our DFT code, HSE06 with spin, ε∞ and the Born charges on the finer mesh: 22 atoms (P1 at rest), 7×6×1 k-points, 500 eV, 20.8 min on one NVIDIA H100 GPU
